# More states and competing phases in DFT: TlPd2Cl5

DFT here is VASP in r²SCAN+rVV10.

TlPd8, as DFT relaxed it:
I4/mmm; a 8.382, b 8.382, c 3.949, α 90.0, β 90.0, γ 90.0
Tl 2a 0.000 0.000 0.000
Pd 8h 0.169 0.169 0.500
Pd 8i 0.837 0.500 0.500
Tl has 12 neighbours at 2.81–2.82 Å; Pd has 12 neighbours at 2.74–2.84 Å.

The relaxation of TlPd8 on the coarser k-mesh, printed by the script:
step   energy/eV  volume/Å³  force/(eV/Å)  pressure/GPa  cycles
   1  -222.12655    140.562        0.0537        -2.113      31
   2  -222.13967    138.741        0.0023         0.089      12

VASP's OSZICAR for TlPd8, on the final 9×6×6 k-mesh:
       N       E                     dE             d eps       ncg     rms          rms(c)
DAV:   1     0.485710895798E+04    0.48571E+04   -0.90071E+04 34656   0.272E+03
DAV:   2     0.467124078509E+03   -0.43900E+04   -0.42657E+04 31920   0.129E+03
DAV:   3    -0.213583180330E+03   -0.68071E+03   -0.63860E+03 47712   0.551E+02
DAV:   4    -0.297929059142E+03   -0.84346E+02   -0.76300E+02 52648   0.224E+02
DAV:   5    -0.303663609267E+03   -0.57346E+01   -0.55958E+01 53424   0.599E+01
DAV:   6    -0.304035150239E+03   -0.37154E+00   -0.36998E+00 56784   0.132E+01    0.121E+02
DAV:   7    -0.220207418793E+03    0.83828E+02   -0.51166E+01 42168   0.817E+01    0.545E+01
DAV:   8    -0.221869536294E+03   -0.16621E+01   -0.34340E+00 57160   0.172E+01    0.303E+01
DAV:   9    -0.222097276580E+03   -0.22774E+00   -0.50653E-01 49272   0.795E+00    0.143E+01
DAV:  10    -0.222104811338E+03   -0.75348E-02   -0.17556E-01 52928   0.423E+00    0.394E+00
DAV:  11    -0.222152545051E+03   -0.47734E-01   -0.95565E-02 51592   0.369E+00    0.126E+00
DAV:  12    -0.222162172461E+03   -0.96274E-02   -0.23544E-02 53568   0.176E+00    0.502E-01
DAV:  13    -0.222163111441E+03   -0.93898E-03   -0.36682E-03 52288   0.581E-01    0.247E-01
DAV:  14    -0.222163518451E+03   -0.40701E-03   -0.54008E-04 53192   0.213E-01    0.139E-01
DAV:  15    -0.222163710481E+03   -0.19203E-03   -0.32439E-04 47128   0.135E-01    0.751E-02
DAV:  16    -0.222163747257E+03   -0.36776E-04   -0.58595E-05 46432   0.657E-02    0.482E-02
DAV:  17    -0.222163776769E+03   -0.29512E-04   -0.24136E-05 36808   0.385E-02    0.307E-02
DAV:  18    -0.222163800859E+03   -0.24090E-04   -0.24699E-05 39488   0.298E-02    0.249E-02
DAV:  19    -0.222163825806E+03   -0.24946E-04   -0.30371E-05 40504   0.323E-02    0.201E-02
DAV:  20    -0.222163838102E+03   -0.12296E-04   -0.11631E-05 27880   0.258E-02    0.187E-02
DAV:  21    -0.222163845896E+03   -0.77943E-05   -0.11552E-05 29144   0.219E-02    0.150E-02
DAV:  22    -0.222163853702E+03   -0.78052E-05   -0.12544E-05 28016   0.238E-02    0.100E-02
DAV:  23    -0.222163861186E+03   -0.74844E-05   -0.28331E-05 42224   0.290E-02    0.705E-03
DAV:  24    -0.222163864941E+03   -0.37551E-05   -0.43464E-06 21128   0.181E-02    0.868E-03
DAV:  25    -0.222163866837E+03   -0.18956E-05   -0.13863E-05 29416   0.222E-02
   1 F= -.22216387E+03 E0= -.22213802E+03  d E =-.517031E-01  mag=    -0.0114

TlPd5, as DFT relaxed it:
C2/m; a 4.862, b 8.461, c 4.851, α 90.0, β 108.6, γ 90.0
Tl 2d 0.500 0.000 0.500
Pd 2a 0.000 0.000 0.000
Pd 4g 0.500 0.170 0.000
Pd 4h 0.000 0.166 0.500
Tl has 12 neighbours at 2.81–2.83 Å; Pd has 12 neighbours at 2.78–2.88 Å.

The relaxation of TlPd5 on the coarser k-mesh, printed by the script:
step   energy/eV  volume/Å³  force/(eV/Å)  pressure/GPa  cycles
   1  -158.95189     95.801        0.0111        -2.125      11
   2  -158.96163      94.54        0.0009        -0.007      14

VASP's OSZICAR for TlPd5, on the final 7×8×8 k-mesh:
       N       E                     dE             d eps       ncg     rms          rms(c)
DAV:   1    -0.159041478195E+03   -0.15904E+03   -0.14226E+00 27256   0.149E+01    0.334E+00
DAV:   2    -0.159012878827E+03    0.28599E-01   -0.58719E-01 29888   0.131E+01    0.193E+00
DAV:   3    -0.158977276641E+03    0.35602E-01   -0.20526E-01 26880   0.824E+00    0.105E+00
DAV:   4    -0.158973552076E+03    0.37246E-02   -0.34987E-02 28664   0.286E+00    0.824E-01
DAV:   5    -0.158973540890E+03    0.11186E-04   -0.88550E-03 25704   0.164E+00    0.428E-01
DAV:   6    -0.158973131773E+03    0.40912E-03   -0.42490E-03 23488   0.138E+00    0.181E-01
DAV:   7    -0.158973172531E+03   -0.40758E-04   -0.12323E-03 32496   0.494E-01    0.884E-02
DAV:   8    -0.158973200180E+03   -0.27648E-04   -0.14371E-04 29032   0.128E-01    0.446E-02
DAV:   9    -0.158973209692E+03   -0.95124E-05   -0.10795E-05 20160   0.432E-02    0.903E-03
DAV:  10    -0.158973211544E+03   -0.18516E-05   -0.19797E-06 11696   0.232E-02    0.214E-03
DAV:  11    -0.158973211690E+03   -0.14651E-06   -0.95175E-07 11064   0.137E-02
   1 F= -.15897321E+03 E0= -.15896356E+03  d E =-.192980E-01

TlPd7, as DFT relaxed it:
Fm-3m; a 7.922, b 7.922, c 7.922, α 90.0, β 90.0, γ 90.0
Tl 4a 0.000 0.000 0.000
Pd 24d 0.000 0.250 0.750
Pd 4b 0.500 0.000 0.000
Tl has 12 neighbours at 2.80 Å; Pd has 12 neighbours at 2.80 Å.

The relaxation of TlPd7 on the coarser k-mesh, printed by the script:
step   energy/eV  volume/Å³  force/(eV/Å)  pressure/GPa  cycles
   1  -200.93831     125.51             0        -1.627      21
   2  -200.94296    124.296             0        -0.049      11

VASP's OSZICAR for TlPd7, on the final 7×7×7 k-mesh:
       N       E                     dE             d eps       ncg     rms          rms(c)
DAV:   1     0.374368435551E+04    0.37437E+04   -0.82980E+04  8096   0.242E+03
DAV:   2     0.207488776441E+03   -0.35362E+04   -0.33579E+04  7680   0.107E+03
DAV:   3    -0.240487995550E+03   -0.44798E+03   -0.42506E+03 10992   0.424E+02
DAV:   4    -0.271676958658E+03   -0.31189E+02   -0.30374E+02 11568   0.150E+02
DAV:   5    -0.273289270482E+03   -0.16123E+01   -0.16090E+01 12864   0.315E+01
DAV:   6    -0.273361222737E+03   -0.71952E-01   -0.71929E-01 12992   0.569E+00    0.112E+02
DAV:   7    -0.199467648657E+03    0.73894E+02   -0.38819E+01 10672   0.719E+01    0.510E+01
DAV:   8    -0.200740632244E+03   -0.12730E+01   -0.19326E+00 12912   0.109E+01    0.285E+01
DAV:   9    -0.200986670683E+03   -0.24604E+00   -0.48173E-01 12224   0.589E+00    0.114E+01
DAV:  10    -0.200984075081E+03    0.25956E-02   -0.22323E-01 12160   0.466E+00    0.378E+00
DAV:  11    -0.201021187194E+03   -0.37112E-01   -0.83989E-02 12016   0.315E+00    0.195E+00
DAV:  12    -0.201035733091E+03   -0.14546E-01   -0.29942E-02 11888   0.172E+00    0.520E-01
DAV:  13    -0.201037377673E+03   -0.16446E-02   -0.43912E-03 12656   0.556E-01    0.271E-01
DAV:  14    -0.201037814909E+03   -0.43724E-03   -0.68091E-04 11824   0.225E-01    0.195E-01
DAV:  15    -0.201038007574E+03   -0.19266E-03   -0.20083E-04 12192   0.906E-02    0.701E-02
DAV:  16    -0.201038048151E+03   -0.40577E-04   -0.68500E-05 11984   0.456E-02    0.381E-02
DAV:  17    -0.201038062981E+03   -0.14830E-04   -0.71008E-06  7952   0.202E-02    0.360E-02
DAV:  18    -0.201038097850E+03   -0.34870E-04   -0.42803E-05 11392   0.344E-02    0.240E-02
DAV:  19    -0.201038112949E+03   -0.15099E-04   -0.97168E-06  7968   0.203E-02    0.256E-02
DAV:  20    -0.201038136379E+03   -0.23430E-04   -0.34610E-05 11600   0.292E-02    0.200E-02
DAV:  21    -0.201038157760E+03   -0.21381E-04   -0.27393E-05 10960   0.284E-02    0.201E-02
DAV:  22    -0.201038179442E+03   -0.21682E-04   -0.10082E-04 12176   0.517E-02    0.144E-02
DAV:  23    -0.201038204661E+03   -0.25219E-04   -0.45129E-05 12160   0.361E-02    0.188E-02
DAV:  24    -0.201038215164E+03   -0.10504E-04   -0.55977E-06  7056   0.188E-02    0.196E-02
DAV:  25    -0.201038216661E+03   -0.14966E-05   -0.31689E-06  6400   0.133E-02
   1 F= -.20103822E+03 E0= -.20101274E+03  d E =-.509469E-01  mag=    -0.2237

TlPd3, as DFT relaxed it:
I4/mmm; a 4.161, b 4.161, c 7.530, α 90.0, β 90.0, γ 90.0
Tl 2a 0.000 0.000 0.000
Pd 2b 0.500 0.500 0.000
Pd 4d 0.000 0.500 0.750
Tl has 12 neighbours at 2.81–2.94 Å; Pd has 12 neighbours at 2.81–2.94 Å.

The relaxation of TlPd3 on the coarser k-mesh, printed by the script:
step   energy/eV  volume/Å³  force/(eV/Å)  pressure/GPa  cycles
   1  -116.82198     66.196             0        -2.265      11
   2  -116.82956     65.203             0         0.042      13

VASP's OSZICAR for TlPd3, on the final 9×9×9 k-mesh:
       N       E                     dE             d eps       ncg     rms          rms(c)
DAV:   1    -0.117695785103E+03   -0.11770E+03   -0.38093E+00 11808   0.331E+01    0.680E+00
DAV:   2    -0.117199888171E+03    0.49590E+00   -0.33396E+00 12008   0.423E+01    0.528E+00
DAV:   3    -0.116811835572E+03    0.38805E+00   -0.14941E+00 11056   0.190E+01    0.120E+00
DAV:   4    -0.116818254848E+03   -0.64193E-02   -0.13246E-01 11656   0.447E+00    0.745E-01
DAV:   5    -0.116818780139E+03   -0.52529E-03   -0.13089E-02 11472   0.139E+00    0.488E-01
DAV:   6    -0.116818851497E+03   -0.71358E-04   -0.25731E-03 11344   0.539E-01    0.156E-01
DAV:   7    -0.116818817554E+03    0.33943E-04   -0.56913E-04 12576   0.476E-01    0.126E-01
DAV:   8    -0.116818817679E+03   -0.12480E-06   -0.13853E-04 11440   0.194E-01    0.453E-02
DAV:   9    -0.116818816061E+03    0.16184E-05   -0.21333E-05 11648   0.737E-02    0.109E-02
DAV:  10    -0.116818815587E+03    0.47327E-06   -0.49836E-06  8872   0.244E-02
   1 F= -.11681882E+03 E0= -.11681610E+03  d E =-.543996E-02
